# A pull to the peak of the stress for S135: AgB3PbF12

Its self-consistent runs, the preliminary ones and those for corrections included. Energies and band edges depend on the cutoff and k-points, and different programs and functionals share no zero. A gap that is reported also takes in k-points off these meshes
| Program | Functional | Cutoff (eV) | Cell | Å³/atom | k-points | Energy (eV) | Band edges on its mesh (eV) | Pressure (GPa) | Largest force (eV/Å) |
| --- | --- | --- | --- | --- | --- | --- | --- | --- | --- |
| Our DFT code | r2scan+rvv10 | 500 | Ag2Pb2B6F24 | 12.653 | 19 | −59429.87084 | 2.6465 7.0384 | −0.142 | 0.0011 |
| Our DFT code | r2scan+rvv10 | 500 | Ag2Pb2B6F24 | 12.780 | 19 | −59429.86045 | 2.5431 6.9296 | −0.500 | 0.0017 |
| Our DFT code | r2scan+rvv10 | 500 | Ag2Pb2B6F24 | 12.780 | 19 | −59429.86306 | 2.5239 6.8892 | −0.425 | 0.0007 |
| Our DFT code | r2scan+rvv10 | 500 | Ag2Pb2B6F24 | 12.652 | 19 | −59429.86684 | 2.6525 7.0482 | −0.155 | 0.0011 |
| Our DFT code | r2scan+rvv10 | 500 | Ag2Pb2B6F24 | 12.652 | 19 | −59429.86890 | 2.6609 7.0264 | −0.141 | 0.0017 |
| Our DFT code | r2scan+rvv10 | 500 | Ag2Pb2B6F24 | 12.652 | 19 | −59429.86659 | 2.6486 7.0414 | −0.135 | 0.0023 |
| Our DFT code | r2scan+rvv10 | 500 | Ag2Pb2B6F24 | 12.619 | 19 | −59429.87113 | 2.6715 7.0764 | −0.047 | 0.0005 |
| Our DFT code | r2scan+rvv10 | 500 | Ag2Pb2B6F24 | 12.618 | 19 | −59429.87122 | 2.6752 7.0763 | −0.046 | 0.0006 |
| Our DFT code | r2scan+rvv10 | 500 | Ag2Pb2B6F24 | 12.621 | 19 | −59429.87120 | 2.6713 7.0726 | −0.054 | 0.0011 |
| Our DFT code | r2scan+rvv10 | 500 | Ag2Pb2B6F24 | 12.681 | 19 | −59429.83102 | 2.5204 6.9406 | −0.118 | 0.0008 |
| Our DFT code | r2scan+rvv10 | 500 | Ag2Pb2B6F24 | 12.762 | 19 | −59429.83276 | 2.4556 6.8568 | −0.305 | 0.0019 |
| Our DFT code | r2scan+rvv10 | 500 | Ag2Pb2B6F24 | 12.752 | 19 | −59429.83279 | 2.4659 6.8676 | −0.277 | 0.0021 |
| Our DFT code | r2scan+rvv10 | 500 | Ag2Pb2B6F24 | 12.906 | 19 | −59429.69604 | 2.2008 6.5614 | −0.566 | 0.0012 |
| Our DFT code | r2scan+rvv10 | 500 | Ag2Pb2B6F24 | 12.941 | 19 | −59429.69775 | 2.1829 6.5199 | −0.582 | 0.0008 |
| Our DFT code | r2scan+rvv10 | 500 | Ag2Pb2B6F24 | 12.951 | 19 | −59429.69798 | 2.1792 6.5068 | −0.588 | 0.0023 |
| Our DFT code | r2scan+rvv10 | 500 | Ag2Pb2B6F24 | 12.985 | 19 | −59429.70090 | 2.1644 6.4585 | −0.585 | 0.0018 |
| Our DFT code | r2scan+rvv10 | 500 | Ag2Pb2B6F24 | 13.088 | 19 | −59429.71387 | 2.1029 6.3824 | −0.856 | 0.0023 |
| Our DFT code | r2scan+rvv10 | 500 | Ag2Pb2B6F24 | 12.982 | 19 | −59429.72047 | 2.1983 6.4778 | −0.620 | 0.0018 |
| Our DFT code | r2scan+rvv10 | 500 | Ag2Pb2B6F24 | 12.933 | 19 | −59429.72160 | 2.2415 6.5246 | −0.505 | 0.0009 |
| Our DFT code | r2scan+rvv10 | 500 | Ag2Pb2B6F24 | 12.933 | 19 | −59429.72138 | 2.2431 6.5198 | −0.497 | 0.0014 |
| Our DFT code | r2scan+rvv10 | 500 | Ag2Pb2B6F24 | 12.937 | 14 | −59429.72151 | 2.2380 6.5171 | −0.511 | 0.0024 |
| Our DFT code | r2scan+rvv10 | 500 | Ag2Pb2B6F24 | 13.077 | 19 | −59429.47812 | 1.9643 6.2139 | −0.823 | 0.0020 |
| Our DFT code | r2scan+rvv10 | 500 | Ag2Pb2B6F24 | 13.125 | 19 | −59429.52894 | 1.9441 6.1441 | −0.823 | 0.0015 |
| Our DFT code | r2scan+rvv10 | 500 | Ag2Pb2B6F24 | 13.095 | 19 | −59429.53625 | 2.0021 6.1502 | −0.687 | 0.0023 |
| Our DFT code | r2scan+rvv10 | 500 | Ag2Pb2B6F24 | 13.100 | 19 | −59429.53629 | 1.9968 6.1470 | −0.701 | 0.0017 |
| Our DFT code | r2scan+rvv10 | 500 | Ag2Pb2B6F24 | 13.239 | 19 | −59429.31053 | 1.7617 5.8138 | −0.866 | 0.0021 |
| Our DFT code | r2scan+rvv10 | 500 | Ag2Pb2B6F24 | 13.225 | 19 | −59429.31156 | 1.7794 5.8203 | −0.823 | 0.0011 |
| Our DFT code | r2scan+rvv10 | 500 | Ag2Pb2B6F24 | 13.321 | 19 | −59429.37069 | 2.2202 6.5261 | −0.819 | 0.0132 |
| Our DFT code | r2scan+rvv10 | 500 | Ag2Pb2B6F24 | 13.321 | 19 | −59429.37076 | 2.2241 6.5302 | −0.824 | 0.0012 |
| Our DFT code | r2scan+rvv10 | 500 | Ag2Pb2B6F24 | 12.862 | 19 | −59429.44455 | 2.5959 6.8927 | −0.191 | 0.0017 |
| Our DFT code | r2scan+rvv10 | 500 | Ag2Pb2B6F24 | 12.569 | 19 | −59429.46134 | 2.8132 7.0979 | 0.220 | 0.0016 |
| Our DFT code | r2scan+rvv10 | 500 | Ag2Pb2B6F24 | 12.367 | 19 | −59429.46908 | 2.8038 6.9156 | 0.232 | 0.0005 |
| Our DFT code | r2scan+rvv10 | 500 | Ag2Pb2B6F24 | 12.392 | 19 | −59429.47524 | 2.7589 6.8272 | 0.080 | 0.0021 |
| Our DFT code | r2scan+rvv10 | 500 | Ag2Pb2B6F24 | 12.658 | 19 | −59429.47977 | 2.7505 7.0853 | −0.057 | 0.0007 |
| Our DFT code | r2scan+rvv10 | 500 | Ag2Pb2B6F24 | 12.539 | 19 | −59429.49348 | 2.8237 7.1855 | −0.015 | 0.0024 |
| Our DFT code | r2scan+rvv10 | 500 | Ag2Pb2B6F24 | 12.412 | 19 | −59429.53009 | 2.7567 7.2672 | −0.414 | 0.0013 |
| Our DFT code | r2scan+rvv10 | 500 | Ag2Pb2B6F24 | 12.302 | 19 | −59429.54513 | 2.8432 7.3751 | −0.255 | 0.0013 |
| Our DFT code | r2scan+rvv10 | 500 | Ag2Pb2B6F24 | 12.155 | 19 | −59429.55733 | 2.8904 7.4584 | −0.118 | 0.0021 |
| Our DFT code | r2scan+rvv10 | 500 | Ag2Pb2B6F24 | 12.093 | 19 | −59429.57392 | 2.9756 7.5281 | 0.026 | 0.0021 |
| Our DFT code | r2scan+rvv10 | 500 | Ag2Pb2B6F24 | 12.085 | 19 | −59429.59543 | 3.0395 7.5545 | 0.056 | 0.0013 |
| Our DFT code | r2scan+rvv10 | 500 | Ag2Pb2B6F24 | 11.985 | 19 | −59429.62904 | 3.1882 7.7141 | 0.280 | 0.0012 |
| Our DFT code | r2scan+rvv10 | 500 | Ag2Pb2B6F24 | 13.166 | 19 | −59429.42695 | 1.8747 5.9718 | −0.766 | 0.0007 |
| Our DFT code | r2scan+rvv10 | 500 | Ag2Pb2B6F24 | 13.277 | 19 | −59429.19456 | 1.7207 5.7093 | −0.843 | 0.0017 |
| Our DFT code | r2scan+rvv10 | 500 | Ag2Pb2B6F24 | 13.259 | 19 | −59429.19492 | 1.7403 5.7225 | −0.806 | 0.0012 |
| Our DFT code | r2scan+rvv10 | 500 | Ag2Pb2B6F24 | 13.197 | 19 | −59429.36984 | 1.8215 5.8936 | −0.796 | 0.0026 |
